# A shear to the peak of the stress for F1-1: Sr3Y13Al4

Its self-consistent runs, the preliminary ones and those for corrections included. Energies and band edges depend on the cutoff and k-points, and different programs and functionals share no zero
| Program | Functional | Cutoff (eV) | Cell | Å³/atom | k-points | Energy (eV) | Pressure (GPa) | Largest force (eV/Å) |
| --- | --- | --- | --- | --- | --- | --- | --- | --- |
| Our DFT code | r2scan+rvv10 | 500 | Sr3Y13Al4 | 31.695 | 22 | −62981.10176 | −0.004 | 0.0091 |
| Our DFT code | r2scan+rvv10 | 500 | Sr3Y13Al4 | 31.695 | 48 | −62981.10869 | −0.009 | 0.0207 |
| Our DFT code | r2scan+rvv10 | 500 | Sr3Y13Al4 | 31.695 | 43 | −62981.10185 | 0.000 | 0.0019 |
| Our DFT code | r2scan+rvv10 | 500 | Sr3Y13Al4 | 32.012 | 43 | −62981.08546 | −0.388 | 0.0006 |
| Our DFT code | r2scan+rvv10 | 500 | Sr3Y13Al4 | 32.012 | 43 | −62981.09036 | −0.382 | 0.0019 |
| Our DFT code | r2scan+rvv10 | 500 | Sr3Y13Al4 | 32.012 | 43 | −62981.09193 | −0.304 | 0.0013 |
| Our DFT code | r2scan+rvv10 | 500 | Sr3Y13Al4 | 31.700 | 43 | −62981.10211 | −0.002 | 0.0008 |
| Our DFT code | r2scan+rvv10 | 500 | Sr3Y13Al4 | 31.712 | 43 | −62980.98753 | −0.042 | 0.0014 |
| Our DFT code | r2scan+rvv10 | 500 | Sr3Y13Al4 | 31.701 | 43 | −62980.99067 | −0.005 | 0.0002 |
| Our DFT code | r2scan+rvv10 | 500 | Sr3Y13Al4 | 31.697 | 43 | −62980.99063 | 0.001 | 0.0012 |
| Our DFT code | r2scan+rvv10 | 500 | Sr3Y13Al4 | 31.691 | 43 | −62980.63153 | 0.027 | 0.0015 |
| Our DFT code | r2scan+rvv10 | 500 | Sr3Y13Al4 | 31.722 | 43 | −62980.63161 | 0.004 | 0.0007 |
| Our DFT code | r2scan+rvv10 | 500 | Sr3Y13Al4 | 31.744 | 43 | −62980.03680 | 0.030 | 0.0007 |
| Our DFT code | r2scan+rvv10 | 500 | Sr3Y13Al4 | 31.791 | 43 | −62980.03635 | −0.000 | 0.0014 |
| Our DFT code | r2scan+rvv10 | 500 | Sr3Y13Al4 | 31.853 | 43 | −62979.22680 | 0.042 | 0.0038 |
| Our DFT code | r2scan+rvv10 | 500 | Sr3Y13Al4 | 31.924 | 43 | −62979.22484 | 0.015 | 0.0033 |
| Our DFT code | r2scan+rvv10 | 500 | Sr3Y13Al4 | 31.951 | 43 | −62979.22219 | −0.002 | 0.0059 |
| Our DFT code | r2scan+rvv10 | 500 | Sr3Y13Al4 | 32.093 | 43 | −62978.48341 | 0.672 | 0.0075 |
| Our DFT code | r2scan+rvv10 | 500 | Sr3Y13Al4 | 32.701 | 43 | −62978.53893 | 0.185 | 0.0022 |
| Our DFT code | r2scan+rvv10 | 500 | Sr3Y13Al4 | 32.896 | 43 | −62978.55672 | −0.009 | 0.0039 |
| Our DFT code | r2scan+rvv10 | 500 | Sr3Y13Al4 | 32.896 | 43 | −62978.55409 | 0.006 | 0.0010 |
| Our DFT code | r2scan+rvv10 | 500 | Sr3Y13Al4 | 31.873 | 43 | −62979.65240 | −0.020 | 0.0024 |
| Our DFT code | r2scan+rvv10 | 500 | Sr3Y13Al4 | 31.852 | 43 | −62979.65256 | 0.007 | 0.0063 |
| Our DFT code | r2scan+rvv10 | 500 | Sr3Y13Al4 | 32.024 | 43 | −62978.76623 | 0.181 | 0.0103 |
| Our DFT code | r2scan+rvv10 | 500 | Sr3Y13Al4 | 32.216 | 43 | −62978.77343 | 0.221 | 0.0045 |
| Our DFT code | r2scan+rvv10 | 500 | Sr3Y13Al4 | 33.119 | 43 | −62978.77720 | −0.264 | 0.0073 |
| Our DFT code | r2scan+rvv10 | 500 | Sr3Y13Al4 | 32.528 | 43 | −62978.79635 | 0.066 | 0.0029 |
| Our DFT code | r2scan+rvv10 | 500 | Sr3Y13Al4 | 32.586 | 43 | −62978.80189 | −0.002 | 0.0091 |
| Our DFT code | r2scan+rvv10 | 500 | Sr3Y13Al4 | 31.902 | 43 | −62979.44225 | −0.009 | 0.0022 |
| Our DFT code | r2scan+rvv10 | 500 | Sr3Y13Al4 | 32.270 | 43 | −62979.00225 | −0.153 | 0.0057 |
| Our DFT code | r2scan+rvv10 | 500 | Sr3Y13Al4 | 32.122 | 43 | −62979.00291 | −0.056 | 0.0055 |
| Our DFT code | r2scan+rvv10 | 500 | Sr3Y13Al4 | 32.051 | 43 | −62978.99647 | 0.028 | 0.0094 |
